# More states and competing phases in DFT: CeTm3Ga2

DFT here is VASP in r²SCAN+rVV10.

S957, as DFT relaxed it:
R-3; a 8.850, b 8.850, c 19.095, α 90.0, β 90.0, γ 120.0
Ce 3a 0.000 0.000 0.000
Ce 6c 0.333 0.667 0.829
Tm 18f 0.999 0.330 0.084
Tm 6c 0.333 0.667 0.996
Tm 3b 0.333 0.667 0.167
Ga 18f 0.657 0.995 0.082
Ce has 8 neighbours at 3.09–3.39 Å (uncounted ones from 3.38, among them Ga); Tm has 8 or 9 neighbours at 2.90–3.41 Å (uncounted ones from 3.17); Ga has 11 neighbours at 2.90–3.40 Å.

The relaxation of S957 on the coarser k-mesh, printed by the script:
step   energy/eV  volume/Å³  force/(eV/Å)  pressure/GPa  cycles
   1  -480.14981    435.907        0.2974        -0.494      56
   2  -480.14971    427.246        0.2988          0.74      17
   3  -480.18763    431.725        0.0571        -0.019      19
   4  -480.19021    431.507         0.021          0.04      15
   5  -480.19073    431.683        0.0232         0.041      17
   6  -480.19116    431.774        0.0035         0.046      16

VASP's OSZICAR for S957, on the final 5×5×5 k-mesh:
DAV:   7    -0.479427963566E+03    0.35533E+02   -0.17517E+01 15544   0.209E+01    0.593E+01
DAV:   8    -0.499230822399E+03   -0.19803E+02   -0.10847E+01 16720   0.122E+01    0.929E+01
DAV:   9    -0.479753352743E+03    0.19477E+02   -0.60192E+01 17960   0.327E+01    0.361E+01
DAV:  10    -0.483591031342E+03   -0.38377E+01   -0.11208E+01 17008   0.745E+00    0.370E+01
DAV:  11    -0.482499766533E+03    0.10913E+01   -0.10249E+01 18992   0.116E+01    0.156E+01
DAV:  12    -0.482033664815E+03    0.46610E+00   -0.12409E+00 17264   0.272E+00    0.125E+01
DAV:  13    -0.481399757116E+03    0.63391E+00   -0.46518E-01 19936   0.159E+00    0.103E+01
DAV:  14    -0.481310841490E+03    0.88916E-01   -0.51990E-02 18848   0.692E-01    0.102E+01
DAV:  15    -0.481249188541E+03    0.61653E-01   -0.12726E-02 22632   0.276E-01    0.102E+01
DAV:  16    -0.480997004686E+03    0.25218E+00   -0.10301E-01 16712   0.855E-01    0.102E+01
DAV:  17    -0.480987926336E+03    0.90783E-02   -0.21977E-02 18760   0.421E-01    0.120E+01
DAV:  18    -0.481067944375E+03   -0.80018E-01   -0.12703E-02 18776   0.290E-01    0.131E+01
DAV:  19    -0.481070477660E+03   -0.25333E-02   -0.12715E-03 18072   0.106E-01    0.131E+01
DAV:  20    -0.481072623166E+03   -0.21455E-02   -0.23814E-04 17136   0.335E-02    0.131E+01
DAV:  21    -0.481077188093E+03   -0.45649E-02   -0.10192E-04 16928   0.268E-02    0.132E+01
DAV:  22    -0.480743685138E+03    0.33350E+00   -0.23006E-01 15848   0.114E+00    0.913E+00
DAV:  23    -0.480234177723E+03    0.50951E+00   -0.69610E-01 16368   0.195E+00    0.859E+00
DAV:  24    -0.480223419107E+03    0.10759E-01   -0.11804E-01 18768   0.807E-01    0.944E+00
DAV:  25    -0.480235125161E+03   -0.11706E-01   -0.80925E-03 18504   0.281E-01    0.892E+00
DAV:  26    -0.480131132977E+03    0.10399E+00   -0.77002E-02 18392   0.793E-01    0.145E+01
DAV:  27    -0.480120268105E+03    0.10865E-01   -0.52451E-02 16232   0.591E-01    0.135E+01
DAV:  28    -0.480117639885E+03    0.26282E-02   -0.41159E-02 15640   0.474E-01    0.132E+01
DAV:  29    -0.480110317997E+03    0.73219E-02   -0.91595E-03 19880   0.230E-01    0.137E+01
DAV:  30    -0.480093269349E+03    0.17049E-01   -0.58609E-03 16304   0.242E-01    0.139E+01
DAV:  31    -0.480092736363E+03    0.53299E-03   -0.94471E-03 14184   0.219E-01    0.152E+01
DAV:  32    -0.480089871043E+03    0.28653E-02   -0.44249E-03 19392   0.138E-01    0.163E+01
DAV:  33    -0.480090034118E+03   -0.16308E-03   -0.70465E-02 13952   0.545E-01    0.145E+01
DAV:  34    -0.480098024829E+03   -0.79907E-02   -0.14888E-02 15336   0.370E-01    0.146E+01
DAV:  35    -0.480094852925E+03    0.31719E-02   -0.15428E-03 16656   0.104E-01    0.141E+01
DAV:  36    -0.480077852057E+03    0.17001E-01   -0.58718E-02 14480   0.528E-01    0.116E+01
DAV:  37    -0.480026478458E+03    0.51374E-01   -0.70586E-02 16664   0.806E-01    0.130E+01
DAV:  38    -0.480029699470E+03   -0.32210E-02   -0.12083E-02 17872   0.300E-01    0.134E+01
DAV:  39    -0.480032634542E+03   -0.29351E-02   -0.42882E-03 16960   0.170E-01    0.135E+01
DAV:  40    -0.480070450980E+03   -0.37816E-01   -0.11356E-01 16584   0.847E-01    0.691E+00
DAV:  41    -0.480062983134E+03    0.74678E-02   -0.23790E-01 15336   0.118E+00    0.908E+00
DAV:  42    -0.480056560492E+03    0.64226E-02   -0.91712E-02 18256   0.682E-01    0.116E+01
DAV:  43    -0.480064428059E+03   -0.78676E-02   -0.59033E-02 17080   0.817E-01    0.152E+01
DAV:  44    -0.480090490297E+03   -0.26062E-01   -0.13223E-02 19712   0.360E-01    0.152E+01
DAV:  45    -0.480201240989E+03   -0.11075E+00   -0.36233E-01 14824   0.135E+00    0.115E+01
DAV:  46    -0.480226415473E+03   -0.25174E-01   -0.61498E-02 17800   0.675E-01    0.126E+01
DAV:  47    -0.480233327824E+03   -0.69124E-02   -0.69450E-03 17424   0.228E-01    0.127E+01
DAV:  48    -0.480233499127E+03   -0.17130E-03   -0.19973E-02 15336   0.394E-01    0.112E+01
DAV:  49    -0.480220371215E+03    0.13128E-01   -0.22881E-02 17536   0.455E-01    0.912E+00
DAV:  50    -0.480233151761E+03   -0.12781E-01   -0.48724E-03 18352   0.270E-01    0.962E+00
DAV:  51    -0.480223541163E+03    0.96106E-02   -0.57450E-02 15344   0.677E-01    0.595E+00
DAV:  52    -0.480221469553E+03    0.20716E-02   -0.21059E-02 20192   0.326E-01    0.358E+00
DAV:  53    -0.480223305600E+03   -0.18360E-02   -0.69739E-03 15944   0.208E-01    0.275E+00
DAV:  54    -0.480225481488E+03   -0.21759E-02   -0.81086E-03 15952   0.193E-01    0.185E+00
DAV:  55    -0.480226186013E+03   -0.70453E-03   -0.81163E-03 15664   0.212E-01    0.986E-01
DAV:  56    -0.480226093514E+03    0.92500E-04   -0.50246E-03 17696   0.176E-01    0.101E+00
DAV:  57    -0.480226071302E+03    0.22212E-04   -0.10807E-03 16504   0.969E-02    0.773E-01
DAV:  58    -0.480225967852E+03    0.10345E-03   -0.36222E-04 13792   0.534E-02    0.869E-01
DAV:  59    -0.480226021598E+03   -0.53746E-04   -0.20396E-04 15304   0.411E-02    0.675E-01
DAV:  60    -0.480226026056E+03   -0.44582E-05   -0.10825E-04 15448   0.342E-02    0.619E-01
DAV:  61    -0.480226103845E+03   -0.77789E-04   -0.15171E-04 13424   0.303E-02    0.496E-01
DAV:  62    -0.480226112480E+03   -0.86350E-05   -0.15377E-03 14880   0.924E-02    0.237E-01
DAV:  63    -0.480226133730E+03   -0.21250E-04   -0.23804E-04 16976   0.453E-02    0.159E-01
DAV:  64    -0.480226140131E+03   -0.64006E-05   -0.15061E-05 12600   0.136E-02    0.129E-01
DAV:  65    -0.480226136624E+03    0.35071E-05   -0.48121E-06  7968   0.896E-03
   1 F= -.48022614E+03 E0= -.48019125E+03  d E =-.697673E-01  mag=     7.1376
